# The study of a defect for S134: LiPa2Cr6CuO24

Its self-consistent runs, the preliminary ones and those for corrections included. Energies and band edges depend on the cutoff and k-points, and different programs and functionals share no zero. A gap that is reported also takes in k-points off these meshes
| Program | Functional | Cutoff (eV) | Cell | Å³/atom | k-points | Energy (eV) | Band edges on its mesh (eV) | Pressure (GPa) | Largest force (eV/Å) |
| --- | --- | --- | --- | --- | --- | --- | --- | --- | --- |
| Our DFT code | r2scan+rvv10 | 500 | Li1Cu1Cr6Pa2O24 | 13.186 | 14 | −68084.57163 | 6.1695 6.8766 | −0.114 | 0.0645 |
| Our DFT code | r2scan+rvv10 | 500 | Li1Cu1Cr6Pa2O24 | 13.194 | 23 | −68084.57352 | 6.1719 6.8744 | 0.001 | 0.0071 |
| Our DFT code | r2scan+rvv10 | 500 | Li1Cu1Cr6Pa2O24 | 13.194 | 52 | −68084.57356 | 6.1796 6.8694 | 0.001 | 0.0071 |
| Our DFT code | r2scan+rvv10 | 500 | Li1Cu1Cr6Pa2O24 | 13.194 | 50 | −68084.57362 | 6.1710 6.8694 | 0.001 | 0.0071 |
| Our DFT code | r2scan (the frozen core as stored) | 500 | Li1Cu1Cr6Pa2O24 | 13.194 | 14 | −68104.86591 | 6.1786 6.8822 | 1.003 | 0.0647 |
| Our DFT code | r2scan (the frozen core as stored) | 500 | Li1Cu1Cr6Pa2O24 | 13.194 | 50 | −68104.86599 | 6.1819 6.8819 | 1.003 | 0.0647 |
| Our DFT code | r2scan (the frozen core as stored) | 500 | Li1Cu1Cr6Pa2O24 | 13.194 | 50 | −68104.86599 | 6.1819 6.8819 |  |  |
| Our DFT code | hse06 (the frozen core as stored) | 500 | Li1Cu1Cr6Pa2O24 | 13.194 | 10 | −68000.86735 | 5.8408 7.2491 |  |  |
| Our DFT code | r2scan (the frozen core as stored) | 500 | Li1Cu1Cr6Pa2O24 | 13.194 | 23 | −68104.86589 | 6.1828 6.8872 | 1.004 | 0.0647 |
| VASP | r2scan | 420 | Li1Cu1Cr6Pa2O24 | 13.194 | 23 | −475.36377 |  | −1.586 | 0.2075 |
| VASP | r2scan+rvv10 | 420 | Li1Cu1Cr6Pa2O24 | 13.194 | 23 | −467.40699 |  | −2.562 | 0.2610 |
| Our DFT code | r2scan | 500 | Li1Cu1Cr6Pa2O24 | 13.194 | 14 | −68104.83245 | 6.1790 6.8819 | 1.029 | 0.0580 |
| Our DFT code | r2scan | 500 | Li1Cu1Cr6Pa2O24 | 13.194 | 50 | −68104.83253 | 6.1823 6.8814 | 1.029 | 0.0580 |
| Our DFT code | r2scan | 500 | Li1Cu1Cr6Pa2O24 | 13.194 | 31 | −68104.83243 | 6.1755 6.8869 |  |  |
| Our DFT code | r2scan | 500 | Li1Cu1Cr6Pa2O24 | 13.194 | 50 | −68104.83253 | 6.1823 6.8814 |  |  |
| VASP | r2scan+rvv10 (spin) | 420 | Cr2 | 12.979 | 85 | −29.51491 |  | −3.070 | 0.0000 |
| VASP | r2scan+rvv10 | 420 | Cu1 | 11.438 | 145 | −10.53634 |  | −1.909 | 0.0000 |
| VASP | r2scan+rvv10 | 420 | Li1 | 21.007 | 104 | −2.31585 |  | 0.018 | 0.0000 |
| VASP | r2scan+rvv10 | 420 | Pa1 | 24.426 | 196 | −76.69117 |  | −0.413 | 0.0000 |
| Our DFT code | r2scan+rvv10 (spin) | 500 | Cr2O4 | 9.446 | 26 | −9039.81659 |  | −3.268 | 0.5787 |
| Our DFT code | r2scan+rvv10 (spin) | 500 | Cr2O4 | 9.347 | 36 | −9039.86204 |  | 0.037 | 0.0125 |
| Our DFT code | r2scan+rvv10 | 420 | Cr2O4 | 9.347 | 42 | −9037.42342 |  | −9.411 | 0.5069 |
| Our DFT code | r2scan+rvv10 (spin) | 420 | Cr2O4 | 9.347 | 42 | −9039.83802 |  | 0.040 | 0.0399 |
| Our DFT code | r2scan+rvv10 (spin) | 420 | Cr2O4 | 9.347 | 63 | −9039.39805 |  | −0.403 | 0.0231 |
| Our DFT code | r2scan+rvv10 (spin) | 420 | Cr4O8 | 9.347 | 38 | −18079.00005 |  | −0.263 | 0.5606 |
| Our DFT code | r2scan+rvv10 (spin) | 420 | Cr2O4 | 9.347 | 54 | −9039.84009 |  | 0.039 | 0.0336 |
| Our DFT code | r2scan+rvv10 (spin) | 420 | Cr4O8 | 9.347 | 39 | −18079.05853 |  | −0.223 | 0.1682 |
| Our DFT code | r2scan+rvv10 (spin) | 420 | Cr2O4 | 9.347 | 45 | −9039.83866 |  | 0.069 | 0.0128 |
| Our DFT code | r2scan+rvv10 (spin) | 420 | Cr4O8 | 9.347 | 24 | −18078.98517 |  | −0.253 | 0.5502 |
| Our DFT code | r2scan+rvv10 (spin) | 420 | Cr2O4 | 10.666 | 42 | −9039.11557 |  | −25.735 | 0.3150 |
| Our DFT code | r2scan+rvv10 (spin) | 420 | Cr2O4 | 10.666 | 63 | −9038.64891 |  | −26.400 | 0.4350 |
| Our DFT code | r2scan+rvv10 (spin) | 420 | Cr4O8 | 10.666 | 24 | −18077.50339 |  | −26.227 | 0.5691 |
| Our DFT code | r2scan+rvv10 (spin) | 500 | Cr4O8 | 9.320 | 24 | −18079.15155 |  | 0.095 | 0.0088 |
| Our DFT code | r2scan+rvv10 (spin) | 500 | Cr2O4 | 9.347 | 165 | −9039.86633 |  | 0.019 | 0.0233 |
| Our DFT code | r2scan+rvv10 (spin) | 500 | Cr4O8 | 9.320 | 90 | −18079.15035 |  | 0.115 | 0.0124 |
| Our DFT code | r2scan+rvv10 (spin) | 500 | Pa2O5 | 13.580 | 14 | −30163.68778 | 10.5243 13.8356 | −1.418 | 0.0323 |
| Our DFT code | r2scan+rvv10 | 500 | Pa2O5 | 13.496 | 10 | −30163.69037 | 10.6264 13.9624 | −0.010 | 0.0127 |
| Our DFT code | r2scan+rvv10 | 500 | Pa2O5 | 13.496 | 50 | −30163.69050 | 10.6612 13.9623 | −0.010 | 0.0129 |
| Our DFT code | r2scan+rvv10 (spin) | 500 | Cr2Cu2O8 | 11.701 | 18 | −24566.91464 | 6.5444 7.1129 | −2.826 | 0.4560 |
| Our DFT code | r2scan+rvv10 (spin) | 500 | Cr2Cu2O8 | 11.374 | 18 | −24566.96051 | 7.0445 7.5275 | −0.023 | 0.0145 |
| Our DFT code | r2scan+rvv10 (spin) | 500 | Cr2Cu2O8 | 11.374 | 76 | −24566.96043 | 7.0903 7.5275 | −0.023 | 0.0145 |
| Our DFT code | r2scan+rvv10 | 420 | Cr2Cu2O8 | 11.374 | 24 | −24566.22993 |  | 0.390 | 0.4496 |
| Our DFT code | r2scan+rvv10 (spin) | 420 | Cr2Cu2O8 | 11.374 | 24 | −24566.90532 | 7.0921 7.5343 | 0.014 | 0.0110 |
| Our DFT code | r2scan+rvv10 (spin) | 420 | Cr2Cu2O8 | 11.374 | 30 | −24566.90867 | 6.9008 7.5370 | 0.123 | 0.0874 |
| Our DFT code | r2scan+rvv10 (spin) | 420 | Cr4Cu4O16 | 11.374 | 16 | −49133.81444 | 6.8760 7.6041 | 0.113 | 0.0878 |
| Our DFT code | r2scan+rvv10 (spin) | 420 | Cr2Cu2O8 | 12.979 | 32 | −24565.59922 | 5.1279 5.5046 | −19.305 | 2.9692 |
| Our DFT code | r2scan+rvv10 (spin) | 420 | Cr2Cu2O8 | 12.979 | 42 | −24565.61219 | 4.9426 5.5126 | −19.256 | 2.9832 |
| Our DFT code | r2scan+rvv10 (spin) | 420 | Cr2Cu2O8 | 12.979 | 32 | −24565.59922 | 5.1274 5.5040 | −19.305 | 2.9696 |
| Our DFT code | r2scan+rvv10 (spin) | 500 | Cr2Cu2O8 | 11.374 | 86 | −24566.96380 | 6.8988 7.5223 | 0.087 | 0.0825 |
| Our DFT code | r2scan+rvv10 (spin) | 500 | Li1Cr3O8 | 11.576 | 21 | −14900.56375 | 5.4629 6.6343 | −2.610 | 0.5922 |
| Our DFT code | r2scan+rvv10 (spin) | 500 | Li1Cr3O8 | 11.370 | 17 | −14900.58428 | 5.7093 6.8876 | 0.039 | 0.0248 |
| Our DFT code | r2scan+rvv10 | 420 | Li1Cr3O8 | 11.370 | 17 | −14898.44066 |  | −2.000 | 1.4953 |
| Our DFT code | r2scan+rvv10 (spin) | 420 | Li1Cr3O8 | 11.370 | 17 | −14900.53541 | 5.7100 6.8883 | 0.080 | 0.0242 |
| Our DFT code | r2scan+rvv10 (spin) | 420 | Li2Cr6O16 | 11.370 | 9 | −29801.04931 | 5.6507 6.9047 | 0.057 | 0.0666 |
| Our DFT code | r2scan+rvv10 (spin) | 420 | Li1Cr3O8 | 11.370 | 18 | −14900.53554 | 5.7040 6.9540 | 0.079 | 0.0243 |
| Our DFT code | r2scan+rvv10 (spin) | 500 | Li1Cr3O8 | 11.370 | 82 | −14900.58469 | 5.7134 6.8874 | 0.037 | 0.0249 |

Its other runs
| Program | Run | Functional | Cutoff or basis | Atoms | k-mesh | Charge | Energy (eV) | Levels round the gap (eV) |
| --- | --- | --- | --- | --- | --- | --- | --- | --- |
| VASP | supercell | pbesol | 300 eV | 68 | one point |  | −557.34387 | 3.216 3.315 3.992 4.082 |
| VASP | supercell | pbesol | 300 eV | 69 | one point | +1 | −566.04365 | 3.300 3.408 4.067 4.144 |
| VASP | supercell | pbesol | 300 eV | 69 | one point | +1 | −566.03522 | 3.299 3.396 4.068 4.145 |
| VASP | supercell | pbesol | 300 eV | 69 | one point | -1 | −557.50789 | 3.480 4.214 4.271 4.301 |
| VASP | supercell | pbesol | 300 eV | 69 | one point | -1 | −557.63596 | 3.477 4.201 4.255 4.275 |
| VASP | supercell | pbesol | 300 eV | 69 | one point |  | −561.98068 | 3.457 4.062 4.160 4.182; 3.344 3.442 4.207 4.250 |
| VASP | supercell | r2scan+rvv10 | 420 eV | 68 | one point |  | −934.83475 | 2.873 2.962 3.700 3.774 |
| VASP | supercell | r2scan+rvv10 | 420 eV | 69 | one point | +1 | −943.74292 | 2.959 3.059 3.775 3.836 |
| VASP | supercell distorted for a carrier | pbesol | 300 eV | 69 | one point | +1 | −565.76929 | 3.297 3.409 3.617 3.860 |
| VASP | supercell distorted for a carrier | pbesol | 300 eV | 69 | one point | +1 | −565.76976 | 3.241 3.373 3.908 4.083 |
| VASP | supercell distorted for a carrier | pbesol | 300 eV | 69 | one point | +1 | −565.70772 | 3.177 3.455 3.790 4.061 |
| VASP | supercell distorted for a carrier | pbesol | 300 eV | 69 | one point | +1 | −565.79924 | 3.186 3.351 3.741 3.975 |
| VASP | supercell distorted for a carrier | r2scan+rvv10 | 420 eV | 69 | one point | +1 | −943.48512 | 2.787 3.022 3.382 3.656 |
| VASP | supercell distorted for a carrier | r2scan+rvv10 | 420 eV | 69 | one point | +1 | −943.33706 | 2.792 3.121 3.365 3.697 |
| VASP | supercell distorted for a carrier | r2scan+rvv10 | 420 eV | 69 | one point | +1 | −943.47048 | 2.959 3.058 3.273 3.545 |
| VASP | supercell | pbesol | 300 eV | 69 | one point | +1 | −566.04515 | 3.298 3.401 4.067 4.144 |
| VASP | supercell | pbesol | 300 eV | 69 | one point | +1 | −566.04629 | 3.293 3.406 4.068 4.146 |
| VASP | supercell | pbesol | 300 eV | 69 | one point | +1 | −566.04433 | 3.303 3.409 4.067 4.144 |
